# Carrier masses: Cs8Na8LiGaCuAgCl20, polymorph S227

The nominal charges in Cs8Na8LiGaCuAgCl20 are Cs +1, Na +1, Li +1, Ga +1, Cu +1, Ag +1 and Cl -1.

Band edges (VASP, r²SCAN without spin–orbit coupling; interpolated by BoltzTraP2)
| State | Share that it stands for at 300 K | k-points | Valence top (eV) | Conduction bottom (eV) | Gap (eV) | Fit's miss at held-out points (meV) |
| --- | --- | --- | --- | --- | --- | --- |
| S227 | 1.00 | 83 | 2.236 | 5.150 | 2.914 | 0.3 |

Effective masses at 300 K and a net doping of 10¹⁷ per cm³, in mₑ (BoltzTraP2; the conductivity mass is the harmonic mean of three perpendicular axes; k and [u v w], a lattice direction within 8°, refer to the cell that was run, which may be oblique and unlike the conventional one, and directions in round brackets are Cartesian in its frame; ± is the largest change with a tenth of the k-points left out)
| State | Carriers | Edge's character in the run that relaxed the cell | Edge at k | Valleys there, with spin | Band's width (eV) | Conductivity mass | Lightest | Heaviest | Density-of-states mass |
| --- | --- | --- | --- | --- | --- | --- | --- | --- | --- |
| S227 | holes | Cu d 87%, Cl p 10% | (0.5, 0, 0.5) | 2 | 0.01 | over 30 | over 30 along (0.59, 0.77, 0.24) | over 30 along [2 −2 −1] | flat |
| S227 | electrons | Cl s 23%, Ag s 19%, Cl p 14%, Cs s 12% | (0, 0, 0) | 2 | 0.35 | 1.05 ± 0.01 | 0.85 along (0.67, 0.73, 0.10) | 1.4 along (0.09, −0.21, 0.97) | 0.97 |

The undoped crystal, with the gap for atoms at rest widened by 3.42 eV, as the dielectric-dependent hybrid of r²SCAN widens it
| State | T (K) | Gap (eV) | N_c (per cm³) | N_v (per cm³) | Carriers of each kind (per cm³) |
| --- | --- | --- | --- | --- | --- |
| S227 | 300 | 6.33 | 2.4×10¹⁹ | 1.6×10²¹ | 1.3×10⁻³³ |
| S227 | 600 | 6.33 | 8.1×10¹⁹ | 1.7×10²¹ | 9.4×10⁻⁷ |
| S227 | 900 | 6.33 | 1.7×10²⁰ | 1.7×10²¹ | 1000 |

The doped crystal at 300 K with one time between collisions (none for a conductivity mass over 3, and no Hall factor across an axis with such a mass)
| State | Carriers | Hall factor at 10¹⁷, for a field along the lightest, middle and heaviest axes |
| --- | --- | --- |
| S227 | electrons | 1.03, 1.02, 1.01 |

No mobility from the Boltzmann equation
For holes: The holes' conductivity mass is over 3 electron masses, so they would go only about an atomic spacing between collisions, and band transport doesn't describe them.
For electrons: It would need the static permittivity and the elastic constants of this cell from DFT.

Wall time and hardware
VASP, r²SCAN, the density and the bands at 83 k-points, with their fit; 40 atoms; 5682 s on 16 CPUs (AMD EPYC)
BoltzTraP2, four fits of the bands with their transport sums; 40 atoms; 10 s on 4 CPUs (AMD EPYC)
BoltzTraP2, one fit with the sums for the Hall factor; 40 atoms; 5 s on 16 CPUs (AMD EPYC)
